# Tests for magnetic moments: TiSi3PbSe9

The nominal charges in TiSi3PbSe9 are Ti +4, Si +4, Pb +2 and Se -2.

Our DFT code, spin-polarised r²SCAN, polymorph F1 (state F1-1), seeded moments: parallel (some lines and columns)
Crystal: 42 atoms, lattice volume = 1123.303 Å³
Starting moments: Σ|m| = 42 μB on 42 of 42 sites
SCF iter   1: F=-196381.907374 eV  dr2=6.33e2  M=7.780 μB ∫|m|=8.398 μB
SCF iter   2: F=-196932.151268 eV  dr2=5.43e1  M=0.000 μB ∫|m|=2.273 μB
SCF iter  12: F=-196963.496831 eV  dr2=1.43e-4  M=0.000 μB ∫|m|=0.106 μB
SCF iter  23: F=-196963.497062 eV  dr2=8.13e-11  M=0.000 μB ∫|m|=0.000 μB
SCF converged after 23 iterations
Magnetization: 0.0000 μB (273.0000 up, 273.0000 down)
Absolute magnetization: 0.0001 μB (∫|ρ↑−ρ↓|, with the PAW one-centre terms)
E sigma→0 (E₀):  -196963.497061 eV

Our DFT code, spin-polarised r²SCAN, polymorph F1 (state F1-1), seeded moments: opposed 1 (some lines and columns)
Crystal: 42 atoms, lattice volume = 1123.303 Å³
Starting moments: Σ|m| = 42 μB on 42 of 42 sites
SCF iter   1: F=-196418.974008 eV  dr2=5.96e2  M=-0.281 μB ∫|m|=9.125 μB
SCF iter   2: F=-196926.411642 eV  dr2=6.13e1  M=0.000 μB ∫|m|=4.241 μB
SCF iter  12: F=-196963.495689 eV  dr2=3.30e-4  M=-0.000 μB ∫|m|=0.279 μB
SCF iter  23: F=-196963.497062 eV  dr2=4.54e-10  M=-0.000 μB ∫|m|=0.000 μB
SCF converged after 23 iterations
Magnetization: -0.0000 μB (273.0000 up, 273.0000 down)
Absolute magnetization: 0.0001 μB (∫|ρ↑−ρ↓|, with the PAW one-centre terms)
E sigma→0 (E₀):  -196963.497061 eV

Our DFT code, spin-polarised r²SCAN, polymorph F1 (state F1-1), seeded moments: opposed 2 (some lines and columns)
Crystal: 42 atoms, lattice volume = 1123.303 Å³
Starting moments: Σ|m| = 42 μB on 42 of 42 sites
SCF iter   1: F=-196376.198754 eV  dr2=6.39e2  M=0.264 μB ∫|m|=9.018 μB
SCF iter   2: F=-196930.985321 eV  dr2=5.55e1  M=0.000 μB ∫|m|=3.582 μB
SCF iter  12: F=-196963.496293 eV  dr2=3.34e-4  M=0.000 μB ∫|m|=0.196 μB
SCF iter  23: F=-196963.497062 eV  dr2=6.17e-10  M=0.000 μB ∫|m|=0.000 μB
SCF converged after 23 iterations
Magnetization: 0.0000 μB (273.0000 up, 273.0000 down)
Absolute magnetization: 0.0002 μB (∫|ρ↑−ρ↓|, with the PAW one-centre terms)
E sigma→0 (E₀):  -196963.497061 eV

Our DFT code, spin-polarised r²SCAN, polymorph S35, seeded moments: parallel (some lines and columns)
Crystal: 56 atoms, lattice volume = 1495.934 Å³
Starting moments: Σ|m| = 56 μB on 56 of 56 sites
SCF iter   1: F=-260683.252605 eV  dr2=2.04e3  M=11.388 μB ∫|m|=12.098 μB
SCF iter   2: F=-262554.949672 eV  dr2=1.07e2  M=0.000 μB ∫|m|=2.888 μB
SCF iter  12: F=-262618.317432 eV  dr2=4.09e-3  M=0.000 μB ∫|m|=0.198 μB
SCF iter  22: F=-262618.321017 eV  dr2=7.44e-10  M=0.000 μB ∫|m|=0.000 μB
SCF converged after 22 iterations
Magnetization: 0.0000 μB (364.0000 up, 364.0000 down)
Absolute magnetization: 0.0002 μB (∫|ρ↑−ρ↓|, with the PAW one-centre terms)
E sigma→0 (E₀):  -262618.321017 eV

Our DFT code, spin-polarised r²SCAN, polymorph S35, seeded moments: opposed 1 (some lines and columns)
Crystal: 56 atoms, lattice volume = 1495.934 Å³
Starting moments: Σ|m| = 56 μB on 56 of 56 sites
SCF iter   1: F=-260638.845827 eV  dr2=2.08e3  M=-1.198 μB ∫|m|=12.254 μB
SCF iter   2: F=-262552.808877 eV  dr2=1.10e2  M=0.000 μB ∫|m|=5.289 μB
SCF iter  13: F=-262618.319276 eV  dr2=1.65e-3  M=0.000 μB ∫|m|=0.156 μB
SCF iter  25: F=-262618.321017 eV  dr2=4.41e-10  M=0.000 μB ∫|m|=0.000 μB
SCF converged after 25 iterations
Magnetization: 0.0000 μB (364.0000 up, 364.0000 down)
Absolute magnetization: 0.0002 μB (∫|ρ↑−ρ↓|, with the PAW one-centre terms)
E sigma→0 (E₀):  -262618.321017 eV

Our DFT code, spin-polarised r²SCAN, polymorph S35, seeded moments: opposed 2 (some lines and columns)
Crystal: 56 atoms, lattice volume = 1495.934 Å³
Starting moments: Σ|m| = 56 μB on 56 of 56 sites
SCF iter   1: F=-260617.243871 eV  dr2=2.10e3  M=0.581 μB ∫|m|=12.298 μB
SCF iter   2: F=-262555.187322 eV  dr2=1.06e2  M=0.000 μB ∫|m|=4.830 μB
SCF iter  13: F=-262618.319348 eV  dr2=1.76e-3  M=0.000 μB ∫|m|=0.125 μB
SCF iter  25: F=-262618.321017 eV  dr2=3.23e-10  M=0.000 μB ∫|m|=0.000 μB
SCF converged after 25 iterations
Magnetization: 0.0000 μB (364.0000 up, 364.0000 down)
Absolute magnetization: 0.0001 μB (∫|ρ↑−ρ↓|, with the PAW one-centre terms)
E sigma→0 (E₀):  -262618.321017 eV

Our DFT code, spin-polarised r²SCAN, polymorph S96, seeded moments: parallel (some lines and columns)
Crystal: 42 atoms, lattice volume = 1237.114 Å³
Starting moments: Σ|m| = 42 μB on 42 of 42 sites
SCF iter   1: F=-196106.825205 eV  dr2=9.14e2  M=8.909 μB ∫|m|=9.332 μB
SCF iter   2: F=-196927.209639 eV  dr2=6.30e1  M=0.000 μB ∫|m|=2.272 μB
SCF iter  12: F=-196964.164178 eV  dr2=1.65e-4  M=0.000 μB ∫|m|=0.097 μB
SCF iter  22: F=-196964.164386 eV  dr2=1.21e-9  M=0.000 μB ∫|m|=0.000 μB
SCF converged after 22 iterations
Magnetization: 0.0000 μB (273.0000 up, 273.0000 down)
Absolute magnetization: 0.0002 μB (∫|ρ↑−ρ↓|, with the PAW one-centre terms)
E sigma→0 (E₀):  -196964.164386 eV

Our DFT code, spin-polarised r²SCAN, polymorph S96, seeded moments: opposed 1 (some lines and columns)
Crystal: 42 atoms, lattice volume = 1237.114 Å³
Starting moments: Σ|m| = 42 μB on 42 of 42 sites
SCF iter   1: F=-196127.665447 eV  dr2=8.93e2  M=0.098 μB ∫|m|=9.718 μB
SCF iter   2: F=-196927.437179 eV  dr2=6.23e1  M=0.000 μB ∫|m|=4.396 μB
SCF iter  12: F=-196964.164072 eV  dr2=1.28e-4  M=0.000 μB ∫|m|=0.116 μB
SCF iter  23: F=-196964.164386 eV  dr2=3.18e-10  M=0.000 μB ∫|m|=0.000 μB
SCF converged after 23 iterations
Magnetization: 0.0000 μB (273.0000 up, 273.0000 down)
Absolute magnetization: 0.0001 μB (∫|ρ↑−ρ↓|, with the PAW one-centre terms)
E sigma→0 (E₀):  -196964.164386 eV

Our DFT code, spin-polarised r²SCAN, polymorph S96, seeded moments: opposed 2 (some lines and columns)
Crystal: 42 atoms, lattice volume = 1237.114 Å³
Starting moments: Σ|m| = 42 μB on 42 of 42 sites
SCF iter   1: F=-196116.746105 eV  dr2=9.04e2  M=2.086 μB ∫|m|=9.701 μB
SCF iter   2: F=-196927.136470 eV  dr2=6.28e1  M=0.000 μB ∫|m|=3.648 μB
SCF iter  12: F=-196964.164018 eV  dr2=1.34e-4  M=0.000 μB ∫|m|=0.131 μB
SCF iter  22: F=-196964.164386 eV  dr2=1.22e-9  M=0.000 μB ∫|m|=0.000 μB
SCF converged after 22 iterations
Magnetization: 0.0000 μB (273.0000 up, 273.0000 down)
Absolute magnetization: 0.0002 μB (∫|ρ↑−ρ↓|, with the PAW one-centre terms)
E sigma→0 (E₀):  -196964.164386 eV

Our DFT code, spin-polarised r²SCAN, polymorph S108, seeded moments: parallel (some lines and columns)
Crystal: 28 atoms, lattice volume = 808.657 Å³
Starting moments: Σ|m| = 28 μB on 28 of 28 sites
SCF iter   1: F=-130911.240464 eV  dr2=4.30e2  M=7.398 μB ∫|m|=7.595 μB
SCF iter   2: F=-131288.302410 eV  dr2=3.64e1  M=0.000 μB ∫|m|=1.498 μB
SCF iter  11: F=-131309.275754 eV  dr2=3.24e-3  M=0.000 μB ∫|m|=0.115 μB
SCF iter  21: F=-131309.278881 eV  dr2=7.87e-10  M=0.000 μB ∫|m|=0.000 μB
SCF converged after 21 iterations
Magnetization: 0.0000 μB (182.0000 up, 182.0000 down)
Absolute magnetization: 0.0001 μB (∫|ρ↑−ρ↓|, with the PAW one-centre terms)
E sigma→0 (E₀):  -131309.278881 eV

Our DFT code, spin-polarised r²SCAN, polymorph S108, seeded moments: opposed 1 (some lines and columns)
Crystal: 28 atoms, lattice volume = 808.657 Å³
Starting moments: Σ|m| = 28 μB on 28 of 28 sites
SCF iter   1: F=-130924.638695 eV  dr2=4.17e2  M=2.068 μB ∫|m|=7.352 μB
SCF iter   2: F=-131287.587678 eV  dr2=3.70e1  M=0.000 μB ∫|m|=2.934 μB
SCF iter  11: F=-131309.277047 eV  dr2=1.24e-3  M=0.000 μB ∫|m|=0.160 μB
SCF iter  21: F=-131309.278881 eV  dr2=5.49e-10  M=0.000 μB ∫|m|=0.000 μB
SCF converged after 21 iterations
Magnetization: 0.0000 μB (182.0000 up, 182.0000 down)
Absolute magnetization: 0.0001 μB (∫|ρ↑−ρ↓|, with the PAW one-centre terms)
E sigma→0 (E₀):  -131309.278881 eV

Our DFT code, spin-polarised r²SCAN, polymorph S108, seeded moments: opposed 2 (some lines and columns)
Crystal: 28 atoms, lattice volume = 808.657 Å³
Starting moments: Σ|m| = 28 μB on 28 of 28 sites
SCF iter   1: F=-130916.929294 eV  dr2=4.25e2  M=-1.479 μB ∫|m|=7.390 μB
SCF iter   2: F=-131285.857872 eV  dr2=3.95e1  M=0.000 μB ∫|m|=2.543 μB
SCF iter  11: F=-131309.275259 eV  dr2=3.46e-3  M=0.000 μB ∫|m|=0.152 μB
SCF iter  21: F=-131309.278881 eV  dr2=7.65e-10  M=0.000 μB ∫|m|=0.000 μB
SCF converged after 21 iterations
Magnetization: 0.0000 μB (182.0000 up, 182.0000 down)
Absolute magnetization: 0.0001 μB (∫|ρ↑−ρ↓|, with the PAW one-centre terms)
E sigma→0 (E₀):  -131309.278881 eV

Our DFT code, spin-polarised r²SCAN, polymorph S13, seeded moments: parallel (some lines and columns)
Crystal: 28 atoms, lattice volume = 760.069 Å³
Starting moments: Σ|m| = 28 μB on 28 of 28 sites
SCF iter   1: F=-130940.891346 eV  dr2=4.02e2  M=5.273 μB ∫|m|=5.754 μB
SCF iter   2: F=-131285.158644 eV  dr2=3.98e1  M=0.000 μB ∫|m|=1.502 μB
SCF iter  12: F=-131308.837551 eV  dr2=7.83e-4  M=0.000 μB ∫|m|=0.090 μB
SCF iter  22: F=-131308.838299 eV  dr2=1.41e-10  M=0.000 μB ∫|m|=0.000 μB
SCF converged after 22 iterations
Magnetization: 0.0000 μB (182.0000 up, 182.0000 down)
Absolute magnetization: 0.0001 μB (∫|ρ↑−ρ↓|, with the PAW one-centre terms)
E sigma→0 (E₀):  -131308.838299 eV

Our DFT code, spin-polarised r²SCAN, polymorph S13, seeded moments: opposed 1 (some lines and columns)
Crystal: 28 atoms, lattice volume = 760.069 Å³
Starting moments: Σ|m| = 28 μB on 28 of 28 sites
SCF iter   1: F=-130962.398628 eV  dr2=3.79e2  M=-0.261 μB ∫|m|=6.626 μB
SCF iter   2: F=-131290.232320 eV  dr2=3.26e1  M=0.000 μB ∫|m|=3.178 μB
SCF iter  12: F=-131308.836980 eV  dr2=8.56e-4  M=0.000 μB ∫|m|=0.150 μB
SCF iter  22: F=-131308.838299 eV  dr2=2.37e-10  M=0.000 μB ∫|m|=0.000 μB
SCF converged after 22 iterations
Magnetization: 0.0000 μB (182.0000 up, 182.0000 down)
Absolute magnetization: 0.0001 μB (∫|ρ↑−ρ↓|, with the PAW one-centre terms)
E sigma→0 (E₀):  -131308.838299 eV

Our DFT code, spin-polarised r²SCAN, polymorph S13, seeded moments: opposed 2 (some lines and columns)
Crystal: 28 atoms, lattice volume = 760.069 Å³
Starting moments: Σ|m| = 28 μB on 28 of 28 sites
SCF iter   1: F=-130953.345847 eV  dr2=3.89e2  M=-0.532 μB ∫|m|=6.455 μB
SCF iter   2: F=-131287.018878 eV  dr2=3.70e1  M=0.000 μB ∫|m|=2.532 μB
SCF iter  12: F=-131308.836830 eV  dr2=1.13e-3  M=0.000 μB ∫|m|=0.138 μB
SCF iter  22: F=-131308.838299 eV  dr2=5.49e-10  M=0.000 μB ∫|m|=0.000 μB
SCF converged after 22 iterations
Magnetization: 0.0000 μB (182.0000 up, 182.0000 down)
Absolute magnetization: 0.0001 μB (∫|ρ↑−ρ↓|, with the PAW one-centre terms)
E sigma→0 (E₀):  -131308.838299 eV

Our DFT code, spin-polarised r²SCAN, polymorph S15, seeded moments: parallel (some lines and columns)
Crystal: 14 atoms, lattice volume = 381.358 Å³
Starting moments: Σ|m| = 14 μB on 14 of 14 sites
SCF iter   1: F=-65465.243823 eV  dr2=2.07e2  M=2.766 μB ∫|m|=2.948 μB
SCF iter   2: F=-65642.432916 eV  dr2=2.03e1  M=0.000 μB ∫|m|=0.749 μB
SCF iter  11: F=-65654.451105 eV  dr2=9.68e-4  M=0.000 μB ∫|m|=0.074 μB
SCF iter  21: F=-65654.451969 eV  dr2=2.25e-10  M=0.000 μB ∫|m|=0.000 μB
SCF converged after 21 iterations
Magnetization: 0.0000 μB (91.0000 up, 91.0000 down)
Absolute magnetization: 0.0001 μB (∫|ρ↑−ρ↓|, with the PAW one-centre terms)
E sigma→0 (E₀):  -65654.451969 eV

Our DFT code, spin-polarised r²SCAN, polymorph S15, seeded moments: opposed 1 (some lines and columns)
Crystal: 14 atoms, lattice volume = 381.358 Å³
Starting moments: Σ|m| = 14 μB on 14 of 14 sites
SCF iter   1: F=-65476.450211 eV  dr2=1.95e2  M=-0.709 μB ∫|m|=3.237 μB
SCF iter   2: F=-65643.239473 eV  dr2=1.89e1  M=0.000 μB ∫|m|=1.529 μB
SCF iter  12: F=-65654.451824 eV  dr2=4.48e-5  M=0.000 μB ∫|m|=0.051 μB
SCF iter  22: F=-65654.451969 eV  dr2=9.08e-11  M=0.000 μB ∫|m|=0.000 μB
SCF converged after 22 iterations
Magnetization: 0.0000 μB (91.0000 up, 91.0000 down)
Absolute magnetization: 0.0000 μB (∫|ρ↑−ρ↓|, with the PAW one-centre terms)
E sigma→0 (E₀):  -65654.451969 eV

Our DFT code, spin-polarised r²SCAN, polymorph S15, seeded moments: opposed 2 (some lines and columns)
Crystal: 14 atoms, lattice volume = 381.358 Å³
Starting moments: Σ|m| = 14 μB on 14 of 14 sites
SCF iter   1: F=-65475.601738 eV  dr2=1.96e2  M=-0.447 μB ∫|m|=3.195 μB
SCF iter   2: F=-65642.869738 eV  dr2=1.94e1  M=0.000 μB ∫|m|=1.422 μB
SCF iter  11: F=-65654.447643 eV  dr2=4.24e-3  M=0.000 μB ∫|m|=0.140 μB
SCF iter  21: F=-65654.451969 eV  dr2=4.35e-10  M=0.000 μB ∫|m|=0.000 μB
SCF converged after 21 iterations
Magnetization: 0.0000 μB (91.0000 up, 91.0000 down)
Absolute magnetization: 0.0001 μB (∫|ρ↑−ρ↓|, with the PAW one-centre terms)
E sigma→0 (E₀):  -65654.451969 eV

Our DFT code, spin-polarised r²SCAN, polymorph S17, seeded moments: parallel (some lines and columns)
Crystal: 28 atoms, lattice volume = 742.863 Å³
Starting moments: Σ|m| = 28 μB on 28 of 28 sites
SCF iter   1: F=-129612.921542 eV  dr2=1.77e3  M=6.298 μB ∫|m|=6.533 μB
SCF iter   2: F=-131267.958336 eV  dr2=6.98e1  M=0.001 μB ∫|m|=1.453 μB
SCF iter  12: F=-131308.920378 eV  dr2=1.69e-3  M=0.000 μB ∫|m|=0.088 μB
SCF iter  23: F=-131308.921383 eV  dr2=2.35e-10  M=0.000 μB ∫|m|=0.000 μB
SCF converged after 23 iterations
Magnetization: 0.0000 μB (182.0000 up, 182.0000 down)
Absolute magnetization: 0.0001 μB (∫|ρ↑−ρ↓|, with the PAW one-centre terms)
E sigma→0 (E₀):  -131308.921383 eV

Our DFT code, spin-polarised r²SCAN, polymorph S17, seeded moments: opposed 1 (some lines and columns)
Crystal: 28 atoms, lattice volume = 742.863 Å³
Starting moments: Σ|m| = 28 μB on 28 of 28 sites
SCF iter   1: F=-129635.733612 eV  dr2=1.75e3  M=1.036 μB ∫|m|=6.647 μB
SCF iter   2: F=-131273.334148 eV  dr2=6.09e1  M=-0.240 μB ∫|m|=3.098 μB
SCF iter  13: F=-131308.896447 eV  dr2=3.60e-2  M=0.000 μB ∫|m|=0.268 μB
SCF iter  25: F=-131308.921383 eV  dr2=3.43e-10  M=-0.000 μB ∫|m|=0.000 μB
SCF converged after 25 iterations
Magnetization: -0.0000 μB (182.0000 up, 182.0000 down)
Absolute magnetization: 0.0001 μB (∫|ρ↑−ρ↓|, with the PAW one-centre terms)
E sigma→0 (E₀):  -131308.921383 eV

Our DFT code, spin-polarised r²SCAN, polymorph S17, seeded moments: opposed 2 (some lines and columns)
Crystal: 28 atoms, lattice volume = 742.863 Å³
Starting moments: Σ|m| = 28 μB on 28 of 28 sites
SCF iter   1: F=-129636.701017 eV  dr2=1.75e3  M=-2.017 μB ∫|m|=5.560 μB
SCF iter   2: F=-131273.416340 eV  dr2=6.04e1  M=0.463 μB ∫|m|=2.562 μB
SCF iter  12: F=-131308.921316 eV  dr2=3.85e-4  M=-0.000 μB ∫|m|=0.096 μB
SCF iter  23: F=-131308.921383 eV  dr2=2.56e-10  M=-0.000 μB ∫|m|=0.000 μB
SCF converged after 23 iterations
Magnetization: -0.0000 μB (182.0000 up, 182.0000 down)
Absolute magnetization: 0.0000 μB (∫|ρ↑−ρ↓|, with the PAW one-centre terms)
E sigma→0 (E₀):  -131308.921383 eV

Our DFT code, spin-polarised r²SCAN, polymorph S21, seeded moments: parallel (some lines and columns)
Crystal: 14 atoms, lattice volume = 370.359 Å³
Starting moments: Σ|m| = 14 μB on 14 of 14 sites
SCF iter   1: F=-65337.959677 eV  dr2=3.39e2  M=2.700 μB ∫|m|=2.911 μB
SCF iter   2: F=-65640.651635 eV  dr2=2.27e1  M=0.161 μB ∫|m|=0.768 μB
SCF iter  11: F=-65654.378077 eV  dr2=3.75e-4  M=0.000 μB ∫|m|=0.081 μB
SCF iter  21: F=-65654.378364 eV  dr2=3.44e-10  M=0.000 μB ∫|m|=0.000 μB
SCF converged after 21 iterations
Magnetization: 0.0000 μB (91.0000 up, 91.0000 down)
Absolute magnetization: 0.0001 μB (∫|ρ↑−ρ↓|, with the PAW one-centre terms)
E sigma→0 (E₀):  -65654.378364 eV

Our DFT code, spin-polarised r²SCAN, polymorph S21, seeded moments: opposed 1 (some lines and columns)
Crystal: 14 atoms, lattice volume = 370.359 Å³
Starting moments: Σ|m| = 14 μB on 14 of 14 sites
SCF iter   1: F=-65310.386300 eV  dr2=3.67e2  M=-0.605 μB ∫|m|=3.080 μB
SCF iter   2: F=-65641.620772 eV  dr2=2.15e1  M=0.001 μB ∫|m|=1.598 μB
SCF iter  11: F=-65654.377525 eV  dr2=5.58e-4  M=0.000 μB ∫|m|=0.104 μB
SCF iter  21: F=-65654.378364 eV  dr2=2.95e-10  M=0.000 μB ∫|m|=0.000 μB
SCF converged after 21 iterations
Magnetization: 0.0000 μB (91.0000 up, 91.0000 down)
Absolute magnetization: 0.0000 μB (∫|ρ↑−ρ↓|, with the PAW one-centre terms)
E sigma→0 (E₀):  -65654.378364 eV

Our DFT code, spin-polarised r²SCAN, polymorph S21, seeded moments: opposed 2 (some lines and columns)
Crystal: 14 atoms, lattice volume = 370.359 Å³
Starting moments: Σ|m| = 14 μB on 14 of 14 sites
SCF iter   1: F=-65314.092418 eV  dr2=3.63e2  M=0.560 μB ∫|m|=2.849 μB
SCF iter   2: F=-65641.644300 eV  dr2=2.14e1  M=0.047 μB ∫|m|=1.439 μB
SCF iter  11: F=-65654.377652 eV  dr2=4.51e-4  M=0.000 μB ∫|m|=0.101 μB
SCF iter  21: F=-65654.378364 eV  dr2=3.17e-10  M=0.000 μB ∫|m|=0.000 μB
SCF converged after 21 iterations
Magnetization: 0.0000 μB (91.0000 up, 91.0000 down)
Absolute magnetization: 0.0000 μB (∫|ρ↑−ρ↓|, with the PAW one-centre terms)
E sigma→0 (E₀):  -65654.378364 eV

Our DFT code, spin-polarised r²SCAN, polymorph S23, seeded moments: parallel (some lines and columns)
Crystal: 28 atoms, lattice volume = 746.124 Å³
Starting moments: Σ|m| = 28 μB on 28 of 28 sites
SCF iter   1: F=-129708.429902 eV  dr2=1.68e3  M=7.154 μB ∫|m|=7.391 μB
SCF iter   2: F=-131269.481696 eV  dr2=6.68e1  M=0.257 μB ∫|m|=1.542 μB
SCF iter  13: F=-131308.839155 eV  dr2=2.58e-3  M=0.000 μB ∫|m|=0.100 μB
SCF iter  25: F=-131308.839768 eV  dr2=3.68e-10  M=0.000 μB ∫|m|=0.000 μB
SCF converged after 25 iterations
Magnetization: 0.0000 μB (182.0000 up, 182.0000 down)
Absolute magnetization: 0.0001 μB (∫|ρ↑−ρ↓|, with the PAW one-centre terms)
E sigma→0 (E₀):  -131308.839768 eV

Our DFT code, spin-polarised r²SCAN, polymorph S23, seeded moments: opposed 1 (some lines and columns)
Crystal: 28 atoms, lattice volume = 746.124 Å³
Starting moments: Σ|m| = 28 μB on 28 of 28 sites
SCF iter   1: F=-129744.455530 eV  dr2=1.64e3  M=-1.774 μB ∫|m|=6.216 μB
SCF iter   2: F=-131272.713537 eV  dr2=6.12e1  M=-0.303 μB ∫|m|=3.052 μB
SCF iter  13: F=-131308.838679 eV  dr2=2.35e-3  M=-0.000 μB ∫|m|=0.132 μB
SCF iter  24: F=-131308.839768 eV  dr2=1.22e-9  M=-0.000 μB ∫|m|=0.000 μB
SCF converged after 24 iterations
Magnetization: -0.0000 μB (182.0000 up, 182.0000 down)
Absolute magnetization: 0.0001 μB (∫|ρ↑−ρ↓|, with the PAW one-centre terms)
E sigma→0 (E₀):  -131308.839768 eV

Our DFT code, spin-polarised r²SCAN, polymorph S23, seeded moments: opposed 2 (some lines and columns)
Crystal: 28 atoms, lattice volume = 746.124 Å³
Starting moments: Σ|m| = 28 μB on 28 of 28 sites
SCF iter   1: F=-129694.577442 eV  dr2=1.69e3  M=0.371 μB ∫|m|=6.876 μB
SCF iter   2: F=-131272.023548 eV  dr2=6.24e1  M=-0.345 μB ∫|m|=2.633 μB
SCF iter  13: F=-131308.839705 eV  dr2=9.44e-4  M=0.000 μB ∫|m|=0.033 μB
SCF iter  24: F=-131308.839768 eV  dr2=1.59e-10  M=0.000 μB ∫|m|=0.000 μB
SCF converged after 24 iterations
Magnetization: 0.0000 μB (182.0000 up, 182.0000 down)
Absolute magnetization: 0.0001 μB (∫|ρ↑−ρ↓|, with the PAW one-centre terms)
E sigma→0 (E₀):  -131308.839768 eV

Our DFT code, spin-polarised r²SCAN, polymorph S26, seeded moments: parallel (some lines and columns)
Crystal: 42 atoms, lattice volume = 1139.079 Å³
Starting moments: Σ|m| = 42 μB on 42 of 42 sites
SCF iter   1: F=-196416.633492 eV  dr2=5.97e2  M=9.397 μB ∫|m|=9.926 μB
SCF iter   2: F=-196932.950208 eV  dr2=5.30e1  M=0.000 μB ∫|m|=2.261 μB
SCF iter  13: F=-196963.471778 eV  dr2=1.14e-4  M=0.000 μB ∫|m|=0.069 μB
SCF iter  24: F=-196963.471934 eV  dr2=1.08e-10  M=0.000 μB ∫|m|=0.000 μB
SCF converged after 24 iterations
Magnetization: 0.0000 μB (273.0000 up, 273.0000 down)
Absolute magnetization: 0.0001 μB (∫|ρ↑−ρ↓|, with the PAW one-centre terms)
E sigma→0 (E₀):  -196963.471934 eV

Our DFT code, spin-polarised r²SCAN, polymorph S26, seeded moments: opposed 1 (some lines and columns)
Crystal: 42 atoms, lattice volume = 1139.079 Å³
Starting moments: Σ|m| = 42 μB on 42 of 42 sites
SCF iter   1: F=-196454.865392 eV  dr2=5.58e2  M=-0.330 μB ∫|m|=10.364 μB
SCF iter   2: F=-196932.925068 eV  dr2=5.23e1  M=0.000 μB ∫|m|=4.463 μB
SCF iter  13: F=-196963.471550 eV  dr2=7.86e-5  M=0.000 μB ∫|m|=0.114 μB
SCF iter  25: F=-196963.471934 eV  dr2=2.50e-10  M=0.000 μB ∫|m|=0.000 μB
SCF converged after 25 iterations
Magnetization: 0.0000 μB (273.0000 up, 273.0000 down)
Absolute magnetization: 0.0002 μB (∫|ρ↑−ρ↓|, with the PAW one-centre terms)
E sigma→0 (E₀):  -196963.471934 eV

Our DFT code, spin-polarised r²SCAN, polymorph S26, seeded moments: opposed 2 (some lines and columns)
Crystal: 42 atoms, lattice volume = 1139.079 Å³
Starting moments: Σ|m| = 42 μB on 42 of 42 sites
SCF iter   1: F=-196444.818981 eV  dr2=5.68e2  M=0.845 μB ∫|m|=9.735 μB
SCF iter   2: F=-196930.966117 eV  dr2=5.50e1  M=0.000 μB ∫|m|=3.865 μB
SCF iter  13: F=-196963.471591 eV  dr2=7.84e-5  M=0.000 μB ∫|m|=0.110 μB
SCF iter  25: F=-196963.471934 eV  dr2=2.93e-10  M=0.000 μB ∫|m|=0.000 μB
SCF converged after 25 iterations
Magnetization: 0.0000 μB (273.0000 up, 273.0000 down)
Absolute magnetization: 0.0002 μB (∫|ρ↑−ρ↓|, with the PAW one-centre terms)
E sigma→0 (E₀):  -196963.471934 eV

Our DFT code, spin-polarised r²SCAN, polymorph S56, seeded moments: parallel (some lines and columns)
Crystal: 28 atoms, lattice volume = 789.704 Å³
Starting moments: Σ|m| = 28 μB on 28 of 28 sites
SCF iter   1: F=-130914.611854 eV  dr2=4.27e2  M=6.975 μB ∫|m|=7.179 μB
SCF iter   2: F=-131288.909588 eV  dr2=3.54e1  M=0.000 μB ∫|m|=1.499 μB
SCF iter  11: F=-131309.210888 eV  dr2=3.77e-3  M=0.000 μB ∫|m|=0.114 μB
SCF iter  21: F=-131309.214218 eV  dr2=9.06e-10  M=0.000 μB ∫|m|=0.000 μB
SCF converged after 21 iterations
Magnetization: 0.0000 μB (182.0000 up, 182.0000 down)
Absolute magnetization: 0.0001 μB (∫|ρ↑−ρ↓|, with the PAW one-centre terms)
E sigma→0 (E₀):  -131309.214218 eV

Our DFT code, spin-polarised r²SCAN, polymorph S56, seeded moments: opposed 1 (some lines and columns)
Crystal: 28 atoms, lattice volume = 789.704 Å³
Starting moments: Σ|m| = 28 μB on 28 of 28 sites
SCF iter   1: F=-130947.268155 eV  dr2=3.93e2  M=2.880 μB ∫|m|=7.598 μB
SCF iter   2: F=-131290.084823 eV  dr2=3.33e1  M=0.000 μB ∫|m|=3.036 μB
SCF iter  11: F=-131309.211450 eV  dr2=2.37e-3  M=0.000 μB ∫|m|=0.188 μB
SCF iter  21: F=-131309.214218 eV  dr2=7.30e-10  M=0.000 μB ∫|m|=0.000 μB
SCF converged after 21 iterations
Magnetization: 0.0000 μB (182.0000 up, 182.0000 down)
Absolute magnetization: 0.0001 μB (∫|ρ↑−ρ↓|, with the PAW one-centre terms)
E sigma→0 (E₀):  -131309.214218 eV

Our DFT code, spin-polarised r²SCAN, polymorph S56, seeded moments: opposed 2 (some lines and columns)
Crystal: 28 atoms, lattice volume = 789.704 Å³
Starting moments: Σ|m| = 28 μB on 28 of 28 sites
SCF iter   1: F=-130939.496874 eV  dr2=4.01e2  M=2.025 μB ∫|m|=7.376 μB
SCF iter   2: F=-131289.687051 eV  dr2=3.39e1  M=0.000 μB ∫|m|=2.604 μB
SCF iter  11: F=-131309.211134 eV  dr2=2.80e-3  M=0.000 μB ∫|m|=0.177 μB
SCF iter  21: F=-131309.214218 eV  dr2=7.10e-10  M=0.000 μB ∫|m|=0.000 μB
SCF converged after 21 iterations
Magnetization: 0.0000 μB (182.0000 up, 182.0000 down)
Absolute magnetization: 0.0001 μB (∫|ρ↑−ρ↓|, with the PAW one-centre terms)
E sigma→0 (E₀):  -131309.214218 eV

Our DFT code, spin-polarised r²SCAN, polymorph S59, seeded moments: parallel (some lines and columns)
Crystal: 28 atoms, lattice volume = 792.030 Å³
Starting moments: Σ|m| = 28 μB on 28 of 28 sites
SCF iter   1: F=-130918.301077 eV  dr2=4.23e2  M=7.022 μB ∫|m|=7.226 μB
SCF iter   2: F=-131289.049151 eV  dr2=3.52e1  M=0.000 μB ∫|m|=1.501 μB
SCF iter  11: F=-131309.223026 eV  dr2=2.52e-3  M=0.000 μB ∫|m|=0.112 μB
SCF iter  21: F=-131309.225303 eV  dr2=7.02e-10  M=0.000 μB ∫|m|=0.000 μB
SCF converged after 21 iterations
Magnetization: 0.0000 μB (182.0000 up, 182.0000 down)
Absolute magnetization: 0.0001 μB (∫|ρ↑−ρ↓|, with the PAW one-centre terms)
E sigma→0 (E₀):  -131309.225303 eV

Our DFT code, spin-polarised r²SCAN, polymorph S59, seeded moments: opposed 1 (some lines and columns)
Crystal: 28 atoms, lattice volume = 792.030 Å³
Starting moments: Σ|m| = 28 μB on 28 of 28 sites
SCF iter   1: F=-130940.867070 eV  dr2=4.00e2  M=-1.697 μB ∫|m|=7.460 μB
SCF iter   2: F=-131289.823782 eV  dr2=3.37e1  M=0.000 μB ∫|m|=3.001 μB
SCF iter  11: F=-131309.223142 eV  dr2=1.73e-3  M=0.000 μB ∫|m|=0.177 μB
SCF iter  21: F=-131309.225303 eV  dr2=6.19e-10  M=0.000 μB ∫|m|=0.000 μB
SCF converged after 21 iterations
Magnetization: 0.0000 μB (182.0000 up, 182.0000 down)
Absolute magnetization: 0.0001 μB (∫|ρ↑−ρ↓|, with the PAW one-centre terms)
E sigma→0 (E₀):  -131309.225303 eV

Our DFT code, spin-polarised r²SCAN, polymorph S59, seeded moments: opposed 2 (some lines and columns)
Crystal: 28 atoms, lattice volume = 792.030 Å³
Starting moments: Σ|m| = 28 μB on 28 of 28 sites
SCF iter   1: F=-130926.276846 eV  dr2=4.15e2  M=-1.533 μB ∫|m|=7.781 μB
SCF iter   2: F=-131287.660488 eV  dr2=3.68e1  M=0.000 μB ∫|m|=2.602 μB
SCF iter  12: F=-131309.225027 eV  dr2=1.31e-4  M=0.000 μB ∫|m|=0.087 μB
SCF iter  22: F=-131309.225303 eV  dr2=2.50e-10  M=0.000 μB ∫|m|=0.000 μB
SCF converged after 22 iterations
Magnetization: 0.0000 μB (182.0000 up, 182.0000 down)
Absolute magnetization: 0.0001 μB (∫|ρ↑−ρ↓|, with the PAW one-centre terms)
E sigma→0 (E₀):  -131309.225303 eV

Our DFT code, spin-polarised r²SCAN, polymorph S91, seeded moments: parallel (some lines and columns)
Crystal: 28 atoms, lattice volume = 805.006 Å³
Starting moments: Σ|m| = 28 μB on 28 of 28 sites
SCF iter   1: F=-130910.277373 eV  dr2=4.31e2  M=7.159 μB ∫|m|=7.356 μB
SCF iter   2: F=-131286.507870 eV  dr2=3.88e1  M=0.000 μB ∫|m|=1.491 μB
SCF iter  11: F=-131309.266882 eV  dr2=4.53e-3  M=0.000 μB ∫|m|=0.116 μB
SCF iter  21: F=-131309.270867 eV  dr2=8.65e-10  M=0.000 μB ∫|m|=0.000 μB
SCF converged after 21 iterations
Magnetization: 0.0000 μB (182.0000 up, 182.0000 down)
Absolute magnetization: 0.0001 μB (∫|ρ↑−ρ↓|, with the PAW one-centre terms)
E sigma→0 (E₀):  -131309.270867 eV

Our DFT code, spin-polarised r²SCAN, polymorph S91, seeded moments: opposed 1 (some lines and columns)
Crystal: 28 atoms, lattice volume = 805.006 Å³
Starting moments: Σ|m| = 28 μB on 28 of 28 sites
SCF iter   1: F=-130939.359328 eV  dr2=4.01e2  M=2.520 μB ∫|m|=7.298 μB
SCF iter   2: F=-131287.502634 eV  dr2=3.70e1  M=0.000 μB ∫|m|=2.963 μB
SCF iter  12: F=-131309.270551 eV  dr2=1.14e-4  M=0.000 μB ∫|m|=0.091 μB
SCF iter  22: F=-131309.270867 eV  dr2=1.68e-10  M=0.000 μB ∫|m|=0.000 μB
SCF converged after 22 iterations
Magnetization: 0.0000 μB (182.0000 up, 182.0000 down)
Absolute magnetization: 0.0001 μB (∫|ρ↑−ρ↓|, with the PAW one-centre terms)
E sigma→0 (E₀):  -131309.270867 eV

Our DFT code, spin-polarised r²SCAN, polymorph S91, seeded moments: opposed 2 (some lines and columns)
Crystal: 28 atoms, lattice volume = 805.006 Å³
Starting moments: Σ|m| = 28 μB on 28 of 28 sites
SCF iter   1: F=-130922.188102 eV  dr2=4.19e2  M=-2.455 μB ∫|m|=7.467 μB
SCF iter   2: F=-131289.330042 eV  dr2=3.46e1  M=0.000 μB ∫|m|=2.562 μB
SCF iter  11: F=-131309.267932 eV  dr2=2.84e-3  M=0.000 μB ∫|m|=0.155 μB
SCF iter  21: F=-131309.270867 eV  dr2=6.82e-10  M=0.000 μB ∫|m|=0.000 μB
SCF converged after 21 iterations
Magnetization: 0.0000 μB (182.0000 up, 182.0000 down)
Absolute magnetization: 0.0001 μB (∫|ρ↑−ρ↓|, with the PAW one-centre terms)
E sigma→0 (E₀):  -131309.270867 eV

Our DFT code, spin-polarised r²SCAN, polymorph S97 (state S89), seeded moments: parallel (some lines and columns)
Crystal: 28 atoms, lattice volume = 798.191 Å³
Starting moments: Σ|m| = 28 μB on 28 of 28 sites
SCF iter   1: F=-130915.507593 eV  dr2=4.26e2  M=7.335 μB ∫|m|=7.532 μB
SCF iter   2: F=-131287.551848 eV  dr2=3.73e1  M=0.000 μB ∫|m|=1.499 μB
SCF iter  11: F=-131309.224521 eV  dr2=3.32e-3  M=0.000 μB ∫|m|=0.113 μB
SCF iter  21: F=-131309.227467 eV  dr2=8.01e-10  M=0.000 μB ∫|m|=0.000 μB
SCF converged after 21 iterations
Magnetization: 0.0000 μB (182.0000 up, 182.0000 down)
Absolute magnetization: 0.0001 μB (∫|ρ↑−ρ↓|, with the PAW one-centre terms)
E sigma→0 (E₀):  -131309.227467 eV

Our DFT code, spin-polarised r²SCAN, polymorph S97 (state S89), seeded moments: opposed 1 (some lines and columns)
Crystal: 28 atoms, lattice volume = 798.191 Å³
Starting moments: Σ|m| = 28 μB on 28 of 28 sites
SCF iter   1: F=-130935.215283 eV  dr2=4.06e2  M=-1.623 μB ∫|m|=7.308 μB
SCF iter   2: F=-131289.343518 eV  dr2=3.45e1  M=0.000 μB ∫|m|=2.979 μB
SCF iter  11: F=-131309.224761 eV  dr2=2.36e-3  M=0.000 μB ∫|m|=0.180 μB
SCF iter  21: F=-131309.227467 eV  dr2=7.20e-10  M=0.000 μB ∫|m|=0.000 μB
SCF converged after 21 iterations
Magnetization: 0.0000 μB (182.0000 up, 182.0000 down)
Absolute magnetization: 0.0001 μB (∫|ρ↑−ρ↓|, with the PAW one-centre terms)
E sigma→0 (E₀):  -131309.227467 eV

Our DFT code, spin-polarised r²SCAN, polymorph S97 (state S89), seeded moments: opposed 2 (some lines and columns)
Crystal: 28 atoms, lattice volume = 798.191 Å³
Starting moments: Σ|m| = 28 μB on 28 of 28 sites
SCF iter   1: F=-130946.420032 eV  dr2=3.94e2  M=0.178 μB ∫|m|=7.257 μB
SCF iter   2: F=-131287.450040 eV  dr2=3.70e1  M=0.000 μB ∫|m|=2.659 μB
SCF iter  11: F=-131309.225987 eV  dr2=1.25e-3  M=0.000 μB ∫|m|=0.131 μB
SCF iter  21: F=-131309.227467 eV  dr2=1.95e-10  M=0.000 μB ∫|m|=0.000 μB
SCF converged after 21 iterations
Magnetization: 0.0000 μB (182.0000 up, 182.0000 down)
Absolute magnetization: 0.0001 μB (∫|ρ↑−ρ↓|, with the PAW one-centre terms)
E sigma→0 (E₀):  -131309.227467 eV
